# Phonons of AuBr in DFT: KY6AgAuBr21

Calculated with VASP (r²SCAN+rVV10) and phonopy.

## The displacements

| Run | Atom | Displacement (Å) | Energy above the undisplaced cell (meV) | Restoring force over displacement (eV/Å²) | Electronic steps |
| --- | --- | --- | --- | --- | --- |
| 1 | Au 1 | 0.0200 0.0000 0.0000 | 1.12 | 5.584 | 9 |
| 2 | Au 1 | 0.0000 0.0200 0.0000 | 1.11 | 5.530 | 11 |
| 3 | Au 1 | 0.0000 0.0063 0.0190 | 2.26 | 11.295 | 11 |
| 4 | Au 19 | 0.0200 0.0000 0.0000 | 1.12 | 5.588 | 11 |
| 5 | Au 19 | 0.0000 0.0200 0.0000 | 1.12 | 5.550 | 9 |
| 6 | Au 19 | 0.0000 0.0063 0.0190 | 1.18 | 5.885 | 9 |
| 7 | Br 37 | 0.0200 0.0000 0.0000 | 0.72 | 3.437 | 9 |
| 8 | Br 37 | 0.0000 0.0200 0.0000 | 0.62 | 3.421 | 9 |
| 9 | Br 37 | 0.0000 0.0063 0.0190 | 1.85 | 9.302 | 9 |
| 10 | Br 37 | −0.0200 0.0000 0.0000 | 0.68 | 3.450 | 9 |
| 11 | Br 37 | 0.0000 −0.0200 0.0000 | 0.76 | 3.414 | 9 |
| 12 | Br 37 | 0.0000 −0.0063 −0.0190 | 2.00 | 9.901 | 9 |
| 13 | Au 1 | −0.0200 0.0000 0.0000 | 1.12 | 5.560 | 9 |
| 14 | Au 1 | 0.0000 −0.0200 0.0000 | 1.11 | 5.518 | 11 |
| 15 | Au 1 | 0.0000 −0.0063 −0.0190 | 2.26 | 11.317 | 10 |
| 16 | Au 19 | −0.0200 0.0000 0.0000 | 1.12 | 5.570 | 9 |
| 17 | Au 19 | 0.0000 −0.0200 0.0000 | 1.12 | 5.530 | 9 |
| 18 | Au 19 | 0.0000 −0.0063 −0.0190 | 1.17 | 5.889 | 11 |

## The run that the report quotes

```
DAV:   3    -0.225768360115E+04    0.24987E-01   -0.44865E-01  1872   0.219E+00    0.254E+00
DAV:   4    -0.225768524662E+04   -0.16455E-02   -0.70146E-02  1608   0.191E+00    0.850E-01
DAV:   5    -0.225768501411E+04    0.23252E-03   -0.98744E-03  1888   0.422E-01    0.391E-01
DAV:   6    -0.225768494359E+04    0.70514E-04   -0.15470E-03  1944   0.145E-01    0.217E-01
DAV:   7    -0.225768494248E+04    0.11148E-05   -0.37162E-04  1760   0.647E-02    0.751E-02
DAV:   8    -0.225768497289E+04   -0.30413E-04   -0.10534E-04  1752   0.426E-02    0.334E-02
DAV:   9    -0.225768497441E+04   -0.15208E-05   -0.31577E-06   752   0.136E-02
   1 F= -.22576850E+04 E0= -.22576850E+04  d E =-.769975E-36
```

```
  FREE ENERGIE OF THE ION-ELECTRON SYSTEM (eV)
  ---------------------------------------------------
  free  energy   TOTEN  =     -2257.68497441 eV

  energy  without entropy=    -2257.68497441  energy(sigma->0) =    -2257.68497441
 POSITION                                       TOTAL-FORCE (eV/Angst)
 -----------------------------------------------------------------------------------
      2.08821     12.52291     11.36304         0.014398      0.026260      0.202931
      6.26462     12.52923     11.38202        -0.000115      0.003791      0.003523
     10.44103     12.52923     11.38202        -0.001841      0.003585      0.003593
      2.08821      4.17641     11.38202        -0.000759      0.002767      0.003368
      6.26462      4.17641     11.38202        -0.001236      0.002816      0.003358
     10.44103      4.17641     11.38202        -0.000936      0.003690      0.002331
      2.08821      8.35282     11.38202        -0.000949      0.001025      0.003824
      6.26462      8.35282     11.38202        -0.000758      0.003266      0.002182
     10.44103      8.35282     11.38202        -0.000253      0.003688      0.002907
      2.08821     12.52923      5.12005         0.000891      0.003149      0.001962
      6.26462     12.52923      5.12005         0.000559      0.003079      0.001968
     10.44103     12.52923      5.12005         0.000938      0.003195      0.001713
      2.08821      4.17641      5.12005         0.000761      0.003329      0.001759
      6.26462      4.17641      5.12005         0.000720      0.003397      0.001669
     10.44103      4.17641      5.12005         0.001000      0.003419      0.001667
      2.08821      8.35282      5.12005         0.000796      0.003843      0.001985
      6.26462      8.35282      5.12005         0.000693      0.003913      0.001809
     10.44103      8.35282      5.12005         0.000869      0.003667      0.001736
      0.00000      2.08821      1.14192        -0.000770     -0.003469     -0.001753
      4.17641      2.08821      1.14192        -0.000978     -0.003494     -0.001883
      8.35282      2.08821      1.14192        -0.000843     -0.003637     -0.001697
      0.00000      6.26462      1.14192         0.000479     -0.002268     -0.004658
      4.17641      6.26462      1.14192        -0.002468     -0.001729     -0.005057
      8.35282      6.26462      1.14192        -0.000778     -0.003195     -0.001818
      0.00000     10.44103      1.14192         0.001862     -0.005992     -0.005801
      4.17641     10.44103      1.14192        -0.002891     -0.005461     -0.006122
      8.35282     10.44103      1.14192        -0.000824     -0.003505     -0.001831
      0.00000     14.61744      7.40389         0.000405     -0.003023     -0.003511
      4.17641     14.61744      7.40389         0.002037     -0.001295     -0.001872
      8.35282     14.61744      7.40389         0.000543     -0.003705     -0.002286
      0.00000      6.26462      7.40389         0.000893     -0.003265     -0.002248
      4.17641      6.26462      7.40389         0.000603     -0.003493     -0.002201
      8.35282      6.26462      7.40389         0.000844     -0.003257     -0.002966
      0.00000     10.44103      7.40389        -0.000703     -0.003862     -0.003027
      4.17641     10.44103      7.40389         0.001637     -0.004028     -0.004092
      8.35282     10.44103      7.40389         0.000788     -0.003305     -0.002484
      1.04410      3.13231      9.39295        -0.001638      0.003516     -0.000609
      5.22051      3.13231      9.39295         0.001509      0.001672      0.000006
      9.39692      3.13231      9.39295         0.000114     -0.000073     -0.000141
      1.04410      7.30872      9.39295        -0.000078      0.000077      0.000361
      5.22051      7.30872      9.39295         0.000027     -0.000192      0.000047
      9.39692      7.30872      9.39295        -0.000118     -0.000027     -0.000116
      1.04410     11.48513      9.39295        -0.064140     -0.064713     -0.107489
      5.22051     11.48513      9.39295         0.004829     -0.002207     -0.001584
      9.39692     11.48513      9.39295         0.000216     -0.000047     -0.000192
      3.13231      3.13231      3.13098         0.000251      0.000223     -0.000296
      7.30872      3.13231      3.13098         0.000092      0.000279     -0.000126
     11.48513      3.13231      3.13098        -0.000314     -0.000157     -0.000195
      3.13231      7.30872      3.13098         0.000251     -0.000187      0.000602
      7.30872      7.30872      3.13098        -0.000161     -0.000268      0.000149
     11.48513      7.30872      3.13098        -0.000141      0.000446      0.000494
      3.13231     11.48513      3.13098        -0.000639      0.000058      0.000252
      7.30872     11.48513      3.13098        -0.000091      0.000319     -0.000068
     11.48513     11.48513      3.13098        -0.000230      0.000413      0.001235
      1.04410      1.04410      3.13098        -0.000104     -0.000001     -0.000070
      5.22051      1.04410      3.13098         0.000366      0.000288      0.000133
      9.39692      1.04410      3.13098         0.000035      0.000315      0.000128
      1.04410      5.22051      3.13098         0.000641      0.000072      0.000414
      5.22051      5.22051      3.13098         0.000261     -0.000059      0.001209
      9.39692      5.22051      3.13098        -0.000403     -0.000190      0.000105
      1.04410      9.39692      3.13098         0.000075     -0.000218      0.000113
      5.22051      9.39692      3.13098         0.000080     -0.000998      0.000188
      9.39692      9.39692      3.13098        -0.000130     -0.000317     -0.000229
      3.13231     13.57334      9.39295         0.048161      0.047394     -0.079336
      7.30872     13.57334      9.39295         0.000254     -0.000066      0.000076
     11.48513     13.57334      9.39295        -0.004578      0.002623     -0.001231
      3.13231      5.22051      9.39295         0.000006      0.000084     -0.000321
      7.30872      5.22051      9.39295         0.000191      0.000243     -0.000004
     11.48513      5.22051      9.39295        -0.000154      0.000132     -0.000127
      3.13231      9.39692      9.39295         0.003181     -0.005547     -0.002304
      7.30872      9.39692      9.39295         0.000611     -0.000146      0.000094
     11.48513      9.39692      9.39295        -0.002852     -0.002636     -0.000146
 -----------------------------------------------------------------------------------
    total drift:                                0.000018     -0.000018     -0.000156
```

## Frequencies at the wave vectors that the supercell holds, in THz

(0.333, 0.000, 0.000): 0.64 0.82 0.82 1.07 1.26 1.35 1.47 1.47 1.59 1.77 2.01 2.08 2.21 2.21 2.29 2.29 4.19 4.31 4.82 4.94 6.25 6.48 6.88 6.98

(0.000, 0.333, −0.333): 0.67 0.74 0.91 1.02 1.29 1.34 1.46 1.47 1.61 1.70 2.01 2.05 2.23 2.23 2.29 2.29 4.21 4.27 4.85 4.91 6.30 6.42 6.92 6.96

(−0.333, 0.333, −0.333): 0.81 0.83 0.94 0.97 1.10 1.38 1.49 1.50 1.74 1.87 1.99 2.28 2.29 2.32 2.47 2.73 4.09 4.45 4.85 5.60 5.68 6.35 6.92 7.15

Further known sources of error: the mesh of k-points or wave vectors.
